# Thermal expansion and heat capacity: Sr3Y13Al4, polymorph S14

Sr3Y13Al4 is treated as an alloy, with no charges.

Thermal expansion and heat capacity of polymorph S14, from harmonic phonons in the learned potential
| At 300 K | Value | Error bar | The bar covers |
| --- | --- | --- | --- |
| Volume expansion, first order (10⁻⁶/K) | 31.2 | ±5.0 | supercell, mesh and strain; the two theories |
| Volume expansion, quasi-harmonic over volume (10⁻⁶/K) | 36.2 | ±5.0 | the two theories; the fit's range |
| Grüneisen parameter, αBV/Cv | 0.89 | ±0.14 | supercell, mesh and strain; the two theories |
| Cp (J/(K mol of atoms)) | 24.30 | ±0.07 | supercell, mesh and strain; the expansion's bar |
| Vibrational entropy (J/(K mol of atoms)) | 41.11 | ±0.01 | supercell, mesh and strain |
| Static bulk modulus (GPa) | 36.1 | ±0.1 | supercell, mesh and strain |
| Bulk modulus, quasi-harmonic over volume (GPa) | 34.4 | ±0.1 | the fit's range |
| Cp (J/(g K)) | 0.318 | ±0.001 | supercell, mesh and strain; the expansion's bar |
| Debye temperature of the hot limit, from the mean square frequency (K) | 258 | not calculated | nothing |

Linear expansion of S14 at 300 K, to first order (10⁻⁶/K)
| Run | Along a | Along b | Along c | Least principal value | Middle | Greatest |
| --- | --- | --- | --- | --- | --- | --- |
| Main | −3.4 | 18.4 | 15.1 | −3.4 | 16.2 | 18.4 |
| Repeated with other settings | −2.6 | 18.1 | 14.8 | −2.7 | 15.8 | 18.1 |

Against temperature
| T (K) | Volume expansion, first order (10⁻⁶/K) | Volume expansion, quasi-harmonic over volume (10⁻⁶/K) | Cp, first order (J/(g K)) | Bulk modulus, quasi-harmonic over volume (GPa) |
| --- | --- | --- | --- | --- |
| 100 | 23.9 | 27.0 | 0.248 | 35.6 |
| 200 | 29.8 | 33.9 | 0.304 | 35.0 |
| 300 | 31.2 | 36.2 | 0.318 | 34.4 |
| 400 | 31.7 | 37.6 | 0.325 | 33.8 |
| 600 | 32.1 | 39.7 | 0.331 | 32.5 |
| 900 | 32.3 | 42.5 | 0.336 | 30.7 |

Sources of the error bar on the first-order volume expansion of S14, added in quadrature
| Source | Arithmetic | Change (10⁻⁶/K) |
| --- | --- | --- |
| supercell, mesh and strain | 31.20 − 31.19 | 0.01 |
| the two theories | 36.22 − 31.19 | 5.03 |

Limits and warnings
No bar covers anharmonicity beyond the quasi-harmonic level or the functional's error.
With the force constants interpolated between the supercell's own wave vectors, S14 has imaginary modes down to 0.18i THz, which are left out of any sum that meets them. At q = (−1, 7/15, 8/15) in the conventional cell's reciprocal axes, interpolation gives 0.18i THz, and a supercell that holds that wave vector gives 0.19i THz. So the potential has a weak instability there, and values that hang on the lowest modes are unsure.
Values above room temperature assume that the phase survives. The electrons' heat capacity is left out.

Wall time and hardware
The relaxation and the phonons at rest, under strain and at each volume, with their tests, in the learned potential, for S14 (20 atoms in the cell): 44 s on one H100 and 20 CPU cores, both shared with up to five other calculations.
